# Powder patterns and thermal motion: BaTi12Zn4, polymorph S688

DFT here is VASP in r²SCAN+rVV10.

BaTi12Zn4 is treated as an alloy, with no charges.

Conventional cell of polymorph S688 at 300 K, from DFT's static cell and the learned potential's expansion by zero-point and thermal motion together
| Space group | a (Å) | b | c | α (°) | β | γ |
| --- | --- | --- | --- | --- | --- | --- |
| Cm | 49.067 | 4.504 | 5.667 | 90.0 | 90.8 | 90.0 |

Its highest X-ray peaks from 2θ = 3.1° to 70°, simulated for a wavelength of 1.5406 Å and lines 0.12° wide, each given by the reflection that adds the most at its top, and how far the learned potential's own cell would shift that
| h k l | d (Å) | 2θ (°) | Peak's height (highest = 100) | Shift in 2θ (°) |
| --- | --- | --- | --- | --- |
| 2 0 0 | 24.531 | 3.60 | 98 | −0.02 |
| 17 1 0 | 2.430 | 36.96 | 42 | −0.30 |
| 5 1 −2 | 2.336 | 38.51 | 82 | −0.32 |
| 12 0 2 | 2.315 | 38.88 | 27 | −0.15 |
| 0 2 0 | 2.252 | 40.00 | 100 | −0.45 |
| 19 1 0 | 2.240 | 40.22 | 88 | −0.33 |

Mean square displacements in S688 at 300 K, in the learned potential (Å²)
| Ti | Zn | Ba |
| --- | --- | --- |
| 0.0079 | 0.0132 | 0.0137 |

Limits and warnings
Texture, absorption, anomalous scattering and diffuse scattering are left out.
